# A search for the whole electrode reaction for S7: PoGeO3

Its self-consistent runs, the preliminary ones and those for corrections included. Energies and band edges depend on the cutoff and k-points, and different programs and functionals share no zero. More runs aren't shown, and the results use them
| Program | Functional | Cutoff (eV) | Cell | Å³/atom | k-points | Energy (eV) | Pressure (GPa) | Largest force (eV/Å) |
| --- | --- | --- | --- | --- | --- | --- | --- | --- |
| VASP | r2scan+rvv10 (spin) | 500 | Ge2O4 | 9.317 | 24 | −61.27382 |  | 0.2154 |
| VASP | r2scan+rvv10 | 600 | Ge2O4 | 9.285 | 16 | −61.29690 | −0.192 | 0.0018 |
| VASP | r2scan+rvv10 | 600 | Ge2O4 | 9.285 | 72 | −61.30058 | 0.066 | 0.0069 |
| VASP | r2scan+rvv10 (spin) | 500 | Li30Ge8 | 15.769 | 3 | −242.70577 |  | 0.0355 |
| VASP | r2scan+rvv10 | 600 | Li30Ge8 | 15.877 | 4 | −242.95756 | 0.030 | 0.0120 |
| VASP | r2scan+rvv10 | 600 | Li30Ge8 | 15.877 | 10 | −242.91308 | −0.049 | 0.0188 |
| VASP | r2scan+rvv10 (spin) | 500 | Li2O1 | 7.961 | 16 | −19.90133 |  | 0.0000 |
| VASP | r2scan+rvv10 | 600 | Li2O1 | 7.968 | 10 | −19.90801 | 0.002 | 0.0000 |
| VASP | r2scan+rvv10 | 600 | Li2O1 | 7.968 | 35 | −19.90823 | 0.003 | 0.0000 |
| VASP | r2scan+rvv10 (spin) | 500 | Ge6Po6O18 | 16.573 | 6 | −574.98982 |  | 0.5389 |
| VASP | r2scan+rvv10 | 600 | Ge6Po6O18 | 17.202 | 4 | −575.41577 | −0.028 | 0.0112 |
| VASP | r2scan+rvv10 | 600 | Ge6Po6O18 | 17.202 | 12 | −575.40616 | −0.108 | 0.0125 |
| VASP | r2scan+rvv10 (spin) | 500 | Ge12Po12O36 | 16.513 | 4 | −1132.31836 |  | 2.4779 |
| VASP | r2scan+rvv10 (spin) | 600 | Ge12Po12O36 | 15.802 | 6 | −1144.65472 | 0.323 | 0.2645 |
| VASP | r2scan+rvv10 (spin) | 600 | Ge12Po12O36 | 16.744 | 6 | −1146.08851 | −0.693 | 0.6758 |
| VASP | r2scan+rvv10 (spin) | 600 | Ge12Po12O36 | 16.526 | 4 | −1146.28092 | 0.057 | 0.0366 |
| VASP | r2scan+rvv10 | 600 | Ge12Po12O36 | 16.526 | 10 | −1146.27799 | 0.005 | 0.0363 |
